# Tests for magnetic moments: Cs2SrRhCl7

The nominal charges in Cs2SrRhCl7 are Cs +1, Sr +2, Rh +3 and Cl -1.

Our DFT code, spin-polarised r²SCAN+U with U in eV of Rh 3.98, polymorph S7, seeded moments: free atoms (some lines and columns)
Crystal: 44 atoms, lattice volume = 1294.256 Å³
Starting moments: Σ|m| = 16 μB on 4 of 44 sites
SCF iter   1: F=-115642.245715 eV  dr2=1.73e2  M=18.029 μB ∫|m|=18.978 μB
SCF iter   2: F=-115743.491375 eV  dr2=4.72e1  M=16.000 μB ∫|m|=16.127 μB
SCF iter  17: F=-115785.661620 eV  dr2=2.39e-2  M=0.000 μB ∫|m|=0.369 μB
SCF iter  32: F=-115785.679064 eV  dr2=1.72e-10  M=0.000 μB ∫|m|=0.000 μB
SCF converged after 32 iterations
Magnetization: 0.0000 μB (188.0000 up, 188.0000 down)
Absolute magnetization: 0.0001 μB (∫|ρ↑−ρ↓|, with the PAW one-centre terms)
E sigma→0 (E₀):  -115785.679064 eV

Our DFT code, spin-polarised r²SCAN+U with U in eV of Rh 3.98, polymorph S7, seeded moments: nominal charges (some lines and columns)
Crystal: 44 atoms, lattice volume = 1294.256 Å³
Starting moments: Σ|m| = 15.2 μB on 4 of 44 sites
SCF iter   1: dr2=1.12e2  M=15.999 μB ∫|m|=16.148 μB
SCF iter   2: dr2=3.47e1  M=16.000 μB ∫|m|=16.078 μB
SCF iter  14: F=-115774.409944 eV  dr2=1.20e-2  M=15.999 μB ∫|m|=16.383 μB
SCF iter  26: F=-115774.411100 eV  dr2=1.84e-5  M=16.000 μB ∫|m|=16.367 μB
SCF converged after 26 iterations
Magnetization: 16.0000 μB (196.0000 up, 180.0000 down)
Absolute magnetization: 16.3643 μB (∫|ρ↑−ρ↓|, with the PAW one-centre terms)
E sigma→0 (E₀):  -115774.411099 eV

Our DFT code, spin-polarised r²SCAN+U with U in eV of Rh 3.98, polymorph S7, a start without moments: last state (some lines and columns)
Crystal: 44 atoms, lattice volume = 1294.256 Å³
SCF iter   1: dr2=5.39e1  M=0.000 μB ∫|m|=0.000 μB
SCF iter   2: dr2=2.18e1  M=0.000 μB ∫|m|=0.000 μB
SCF iter   6: dr2=1.09e-2  M=0.000 μB ∫|m|=0.000 μB
SCF iter  11: F=-115785.679059 eV  dr2=1.01e-5  M=0.000 μB ∫|m|=0.000 μB
SCF converged after 11 iterations
Magnetization: 0.0000 μB (188.0000 up, 188.0000 down)
Absolute magnetization: 0.0000 μB (∫|ρ↑−ρ↓|, with the PAW one-centre terms)
E sigma→0 (E₀):  -115785.679059 eV
